# The study of a defect in HSE06 for F1-1: LiScAlPbBr9

Its self-consistent runs, the preliminary ones and those for corrections included. Energies and band edges depend on the cutoff and k-points, and different programs and functionals share no zero. A gap that is reported also takes in k-points off these meshes
| Program | Functional | Cutoff (eV) | Cell | Å³/atom | k-points | Energy (eV) | Band edges on its mesh (eV) | Pressure (GPa) | Largest force (eV/Å) |
| --- | --- | --- | --- | --- | --- | --- | --- | --- | --- |
| Our DFT code | r2scan+rvv10 | 500 | Li2Pb2Sc2Al2Br18 | 31.012 | 10 | −79890.57654 | 1.8061 5.2573 | −0.035 | 0.0344 |
| Our DFT code | r2scan+rvv10 | 500 | Li2Pb2Sc2Al2Br18 | 30.860 | 10 | −79890.57810 | 1.8592 5.3053 | −0.002 | 0.0020 |
| Our DFT code | r2scan+rvv10 | 500 | Li2Pb2Sc2Al2Br18 | 30.860 | 26 | −79890.57826 | 1.8592 5.3037 | −0.002 | 0.0020 |
| Our DFT code | r2scan (the frozen core as stored) | 500 | Li2Pb2Sc2Al2Br18 | 30.860 | 10 | −79924.86847 | 1.8629 5.3168 | 0.618 | 0.0582 |
| Our DFT code | r2scan (the frozen core as stored) | 500 | Li2Pb2Sc2Al2Br18 | 30.860 | 26 | −79924.86862 | 1.8629 5.3153 | 0.617 | 0.0582 |
| Our DFT code | r2scan (the frozen core as stored) | 500 | Li2Pb2Sc2Al2Br18 | 30.860 | 26 | −79924.86862 | 1.8629 5.3153 |  |  |
| Our DFT code | hse06 (the frozen core as stored) | 500 | Li2Pb2Sc2Al2Br18 | 30.860 | 5 | −79745.01126 | 1.5115 5.8454 |  |  |
| Our DFT code | r2scan (the frozen core as stored) | 500 | Li2Pb2Sc2Al2Br18 | 30.860 | 18 | −79924.86862 | 1.8629 5.3153 | 0.617 | 0.0582 |
| VASP | r2scan | 330 | Li2Pb2Sc2Al2Br18 | 30.860 | 18 | −431.56978 |  | 0.564 | 0.0642 |
| VASP | r2scan+rvv10 | 330 | Li2Pb2Sc2Al2Br18 | 30.860 | 18 | −426.09742 |  | −0.007 | 0.0403 |
| Our DFT code | r2scan | 500 | Li2Pb2Sc2Al2Br18 | 30.860 | 10 | −79924.88531 | 1.8691 5.3225 | 0.655 | 0.0392 |
| Our DFT code | r2scan | 500 | Li2Pb2Sc2Al2Br18 | 30.860 | 26 | −79924.88545 | 1.8691 5.3209 | 0.655 | 0.0392 |
| Our DFT code | r2scan | 500 | Li2Pb2Sc2Al2Br18 | 30.860 | 10 | −79924.88531 | 1.8691 5.3225 |  |  |
| Our DFT code | r2scan | 500 | Li2Pb2Sc2Al2Br18 | 30.860 | 10 | −79924.88531 | 1.8690 5.3225 |  |  |

Its other runs
| Program | Run | Functional | Cutoff or basis | Atoms | k-mesh | Charge | Energy (eV) | Levels round the gap (eV) |
| --- | --- | --- | --- | --- | --- | --- | --- | --- |
| VASP | supercell | pbesol | 300 eV | 52 | one point |  | −201.76757 | −0.253 −0.162 2.951 2.995 |
| VASP | supercell | pbesol | 300 eV | 51 | one point | -1 | −196.21846 | −0.321 −0.224 2.825 2.867 |
| VASP | supercell | pbesol | 300 eV | 51 | one point | -1 | −195.96970 | −0.208 −0.099 3.002 3.018 |
| VASP | supercell | pbesol | 300 eV | 51 | one point | +1 | −195.61142 | −0.398 −0.344 −0.315 2.783 |
| VASP | supercell | pbesol | 300 eV | 51 | one point | +1 | −195.61313 | −0.391 −0.338 −0.310 2.797 |
| VASP | supercell | pbesol | 300 eV | 51 | one point | +1 | −195.61093 | −0.397 −0.343 −0.313 2.795 |
| VASP | supercell | pbesol | 300 eV | 51 | one point |  | −195.94714 | −0.361 −0.320 2.845 2.863; −0.358 −0.306 −0.271 2.847 |
| VASP | supercell | pbesol | 300 eV | 51 | one point |  | −195.94720 | −0.364 −0.324 2.839 2.855; −0.361 −0.308 −0.275 2.842 |
| VASP | supercell | r2scan+rvv10 | 330 eV | 52 | one point |  | −852.23985 | −0.355 −0.273 3.239 3.272 |
| VASP | supercell | r2scan+rvv10 | 330 eV | 51 | one point | -1 | −846.03897 | −0.413 −0.310 3.097 3.124 |
| VASP | supercell | r2scan+rvv10 | 330 eV | 51 | one point |  | −845.65381 | −0.474 −0.439 3.123 3.127; −0.460 −0.412 −0.371 3.124 |
| VASP | supercell distorted for a carrier | pbesol | 300 eV | 51 | one point | -1 | −195.26483 | 0.383 1.448 2.703 2.729 |
| VASP | supercell distorted for a carrier | pbesol | 300 eV | 51 | one point | -1 | −195.24521 | 0.397 1.468 2.693 2.718 |
| VASP | supercell distorted for a carrier | pbesol | 300 eV | 51 | one point | -1 | −195.24610 | 0.384 1.468 2.703 2.725 |
| VASP | supercell distorted for a carrier | pbesol | 300 eV | 51 | one point | -1 | −195.25524 | 0.307 1.186 2.709 2.747 |
| VASP | supercell distorted for a carrier | pbesol | 300 eV | 51 | one point | -1 | −195.18226 | 0.355 1.248 2.704 2.734 |
| VASP | supercell distorted for a carrier | r2scan+rvv10 | 330 eV | 51 | one point | -1 | −845.04034 | 0.328 1.348 2.967 2.981 |
| VASP | supercell | pbesol | 300 eV | 51 | one point | -1 | −196.22110 | −0.320 −0.242 2.835 2.874 |
| VASP | supercell | hse06 | 330 eV | 51 | one point | -1 | −223.82704 | −0.815 −0.753 3.595 3.631 |
| VASP | supercell | hse06 | 330 eV | 52 | one point |  | −229.61124 | −0.733 −0.623 3.741 3.786 |
| VASP | supercell | hse06 | 330 eV | 51 | one point |  | −223.42355 | −0.719 −0.661 3.755 3.779; −0.719 −0.660 0.230 3.756 |
